# Excerpts of the DFT runs: Ta3Al5Te12N2

Calculated with VASP (r²SCAN+rVV10).

The nominal charges in Ta3Al5Te12N2 are Ta +5, Al +3, Te -2 and N -3.

VASP, the last line of OSZICAR for every state that had DFT:
polymorph S1, state S1, 44 atoms: 1 F= -.10362282E+04 E0= -.10362282E+04  d E =-.625797E-09
    E0 / atoms = -1036.22820 / 44 = -23.55064 eV
polymorph S1, state S2, 44 atoms: 1 F= -.10362280E+04 E0= -.10362280E+04  d E =-.628051E-09
    E0 / atoms = -1036.22800 / 44 = -23.55064 eV
polymorph S16, state S16, 44 atoms: 1 F= -.10361197E+04 E0= -.10361197E+04  d E =-.111157E-11
    E0 / atoms = -1036.11970 / 44 = -23.54818 eV
polymorph S3, state S3, 44 atoms: 1 F= -.10361076E+04 E0= -.10361076E+04  d E =-.660664E-04
    E0 / atoms = -1036.10760 / 44 = -23.54790 eV
polymorph S13, state S13, 44 atoms: 1 F= -.10360968E+04 E0= -.10360935E+04  d E =-.646482E-02
    E0 / atoms = -1036.09350 / 44 = -23.54758 eV
polymorph S5, state S5, 44 atoms: 1 F= -.10360463E+04 E0= -.10360463E+04  d E =-.132632E-08
    E0 / atoms = -1036.04630 / 44 = -23.54651 eV
polymorph S9, state S9, 44 atoms: 1 F= -.10360317E+04 E0= -.10360317E+04  d E =-.190424E-08
    E0 / atoms = -1036.03170 / 44 = -23.54618 eV
polymorph S11, state S11, 44 atoms: 1 F= -.10359815E+04 E0= -.10359815E+04  d E =-.337038E-09
    E0 / atoms = -1035.98150 / 44 = -23.54503 eV
polymorph S7, state S7, 44 atoms: 1 F= -.10359800E+04 E0= -.10359800E+04  d E =-.742166E-12
    E0 / atoms = -1035.98000 / 44 = -23.54500 eV
polymorph S8, state S8, 44 atoms: 1 F= -.10359726E+04 E0= -.10359725E+04  d E =-.334832E-03
    E0 / atoms = -1035.97250 / 44 = -23.54483 eV
polymorph S10, state S10, 44 atoms: 1 F= -.10359511E+04 E0= -.10359511E+04  d E =-.159087E-07
    E0 / atoms = -1035.95110 / 44 = -23.54434 eV
polymorph S24, state S24, 44 atoms: 1 F= -.10359287E+04 E0= -.10359287E+04  d E =-.126590E-08
    E0 / atoms = -1035.92870 / 44 = -23.54383 eV
polymorph S6, state S6, 44 atoms: 1 F= -.10357720E+04 E0= -.10357460E+04  d E =-.519659E-01
    E0 / atoms = -1035.74600 / 44 = -23.53968 eV
polymorph S125, state S125, 44 atoms: 1 F= -.10346503E+04 E0= -.10346286E+04  d E =-.433730E-01
    E0 / atoms = -1034.62860 / 44 = -23.51429 eV
The same for the competing phases that are in no reaction up to 1200 K:
NTa2, 9 atoms: 1 F= -.34100674E+03 E0= -.34099714E+03  d E =-.191931E-01
    E0 / atoms = -340.99714 / 9 = -37.88857 eV

VASP's OSZICAR for state S2:
       N       E                     dE             d eps       ncg     rms          rms(c)
DAV:   1    -0.103630093578E+04   -0.10363E+04   -0.11227E+01  3148   0.104E+01    0.808E+01
DAV:   2    -0.103622826392E+04    0.72672E-01   -0.74360E-01  4768   0.361E+00    0.520E+01
DAV:   3    -0.103631496700E+04   -0.86703E-01   -0.49017E-01  3888   0.225E+00    0.261E+00
DAV:   4    -0.103623011506E+04    0.84852E-01   -0.12097E-01  3880   0.173E+00    0.104E+00
DAV:   5    -0.103622725003E+04    0.28650E-02   -0.40399E-02  3712   0.759E-01    0.972E-01
DAV:   6    -0.103622769972E+04   -0.44969E-03   -0.13377E-02  4064   0.267E-01    0.781E-01
DAV:   7    -0.103622794550E+04   -0.24577E-03   -0.28678E-03  4808   0.202E-01    0.394E-01
DAV:   8    -0.103622804004E+04   -0.94541E-04   -0.92296E-04  3824   0.955E-02    0.173E-01
DAV:   9    -0.103622799029E+04    0.49754E-04   -0.26766E-04  4496   0.777E-02    0.954E-02
DAV:  10    -0.103622799736E+04   -0.70715E-05   -0.19207E-04  3416   0.286E-02    0.625E-02
DAV:  11    -0.103622799575E+04    0.16105E-05   -0.15266E-05  2200   0.212E-02
   1 F= -.10362280E+04 E0= -.10362280E+04  d E =-.628051E-09

VASP's OUTCAR for state S2, positions and forces, with the atoms in the order N N N N Al Al Al Al Al Al Al Al Al Al Te Te Te Te Te Te Te Te Te Te Te Te Te Te Te Te Te Te Te Te Te Te Te Te Ta Ta Ta Ta Ta Ta:
 POSITION                                       TOTAL-FORCE (eV/Angst)
 -----------------------------------------------------------------------------------
     -0.79424      3.25345     12.09549         0.007122      0.006558      0.003588
      2.18045      9.50829      3.38325         0.004221      0.000168     -0.002808
      2.65843      3.45679     12.04081        -0.008798      0.004524     -0.004649
      5.93185      9.46307      3.35299         0.005013      0.001503      0.002353
      4.77403      6.92522     11.32168        -0.001547      0.002616      0.001431
      4.92609      1.76971      6.07406        -0.001173     -0.000706     -0.000705
      2.13450      7.90051      2.57021        -0.001532     -0.000763      0.003375
      6.83685      0.53811      2.84957        -0.002296     -0.000365     -0.000393
      2.14515      9.09898      5.13068        -0.002555      0.000366     -0.001575
      0.91909      6.93212     11.26575        -0.000542     -0.000365     -0.003690
      0.96344      1.61007      5.89481         0.001254     -0.000566     -0.000474
      5.91035      8.51343      1.81423        -0.000709      0.000662      0.002393
      3.14956      0.48084      2.65466         0.000163     -0.000333      0.000385
      5.80700      8.83549      5.01846        -0.000876     -0.000023     -0.000817
      0.05498      6.90941      1.32156        -0.002369     -0.002384     -0.000055
      6.97138      3.07572      6.96416         0.002788      0.003656     -0.000555
      0.30928     -0.45109     13.08925        -0.026955      0.003768     -0.000044
     -1.11802      8.50721     10.76466        -0.007707     -0.025894     -0.008578
      4.87017      5.62344     13.59139         0.003402      0.011015      0.001073
      4.95322      1.38407      9.84799        -0.000231     -0.007164      0.006791
      4.85518     -0.76261      6.75295        -0.001265      0.001176     -0.000948
      6.55909      0.12319      0.22409        -0.001141     -0.000447     -0.000164
      4.95371      4.82694      9.72863         0.003310     -0.001794     -0.008731
      0.93075      1.97987     15.16210        -0.002307      0.003847      0.004131
      2.40641      6.46311      4.97394        -0.002122     -0.000326     -0.000835
      4.95556      2.26174      3.49246        -0.000480      0.000542     -0.000110
      4.02868      6.80454      1.22123         0.003127     -0.000798      0.000297
      2.86661      3.04237      6.96225         0.000137      0.004212     -0.001629
      4.43842      0.51175     12.91075         0.036415      0.008689     -0.008222
      2.85828      8.51041     10.74947        -0.000107      0.003800     -0.002910
      0.87438      6.12565     13.73403        -0.003564     -0.006007     -0.001524
      1.09008      0.92413      9.74358        -0.002906     -0.018296      0.004426
      0.00482      9.64597      6.54936        -0.000996     -0.001389      0.003134
      3.80163      0.50535      0.09674        -0.003708      0.001341      0.002045
      0.93364      5.17853      9.33474        -0.000651      0.004425      0.006470
      4.83488      2.38755     14.97296        -0.009918     -0.008902     -0.003119
      5.17501      6.29342      5.30453         0.000107     -0.000463     -0.004513
      1.05567      2.06760      3.25755         0.000359      0.000607      0.001437
      4.85672      3.09223     12.15307        -0.006298     -0.014590      0.005053
     -0.67073      3.85480     13.98195         0.015520     -0.003147     -0.007942
     -0.65917      2.99557     10.11630         0.008102     -0.003916      0.008189
      1.00043      2.11729     12.31158         0.013688      0.009577      0.010594
      2.50870      3.90218     13.97432         0.000182      0.013401      0.001758
      2.64505      3.08964     10.08597        -0.012158      0.012184     -0.003930
 -----------------------------------------------------------------------------------
    total drift:                                0.002228     -0.000474     -0.001920
